# Searches of neighbouring compositions: KTlV6Ag2Au2O18

DFT here is VASP in r²SCAN+rVV10. “The potential” is a learned interatomic potential.

KTlV4AgAuO12, as DFT relaxed it:
Cm; a 16.556, b 3.560, c 9.195, α 90.0, β 98.0, γ 90.0
K 2a 0.024 0.000 0.517
Tl 2a 0.443 0.500 0.092
V 2a 0.309 0.000 0.358
V 2a 0.147 0.500 0.284
V 2a 0.239 0.500 0.629
V 2a 0.390 0.000 0.720
Ag 2a 0.231 0.000 0.974
Au 2a 0.075 0.500 0.921
O 2a 0.369 0.500 0.671
O 2a 0.147 0.500 0.527
O 2a 0.329 0.000 0.186
O 2a 0.495 0.000 0.738
O 2a 0.177 0.000 0.316
O 2a 0.048 0.500 0.281
O 2a 0.276 0.500 0.384
O 2a 0.400 0.000 0.460
O 2a 0.271 0.000 0.606
O 2a 0.160 0.500 0.098
O 2a 0.368 0.000 0.887
O 2a 0.222 0.500 0.801
K has 9 O at 2.70–3.11 Å; Tl has 6 O at 2.76–2.89 Å; V has 4 or 5 O at 1.63–2.18 Å, not counting any longer bonds; Ag has 6 O at 2.35–2.50 Å; Au has 2 O at 1.99–2.01 Å.

The relaxation of KTlV4AgAuO12 on the coarser k-mesh, printed by the script:
step   energy/eV  volume/Å³  force/(eV/Å)  pressure/GPa  cycles
   1  -303.36124    270.377        0.4047        -0.826      13
   2  -303.33946    264.991        0.4048          0.46      13
   3   -303.3643    266.185        0.1886         0.678      14
   4  -303.36809    267.596        0.4351         0.399      14
   5  -303.36306    270.454         0.168        -0.619      14
   6  -303.38875    268.518        0.1028        -0.038      14
   7  -303.39033    268.294        0.0437         0.069      13
   8  -303.39093    268.378        0.0067         0.006      14

VASP's OSZICAR for KTlV4AgAuO12, on the final 7×3×3 k-mesh:
       N       E                     dE             d eps       ncg     rms          rms(c)
DAV:   1    -0.304860538913E+03   -0.30486E+03   -0.61732E+00 13568   0.417E+01    0.918E+00
DAV:   2    -0.305747278871E+03   -0.88674E+00   -0.70771E+00 13784   0.590E+01    0.150E+01
DAV:   3    -0.303400344092E+03    0.23469E+01   -0.28432E+00 13256   0.436E+01    0.279E+00
DAV:   4    -0.303392091515E+03    0.82526E-02   -0.41616E-01 14576   0.678E+00    0.198E+00
DAV:   5    -0.303397542013E+03   -0.54505E-02   -0.85787E-02 14000   0.484E+00    0.111E+00
DAV:   6    -0.303389932027E+03    0.76100E-02   -0.23498E-02 13640   0.338E+00    0.475E-01
DAV:   7    -0.303387726798E+03    0.22052E-02   -0.79972E-03 14192   0.150E+00    0.119E-01
DAV:   8    -0.303387782865E+03   -0.56067E-04   -0.13095E-03 14512   0.559E-01    0.897E-02
DAV:   9    -0.303387739829E+03    0.43036E-04   -0.19626E-04 13816   0.266E-01    0.572E-02
DAV:  10    -0.303387728520E+03    0.11309E-04   -0.46091E-05 10792   0.817E-02    0.306E-02
DAV:  11    -0.303387723222E+03    0.52979E-05   -0.10716E-05  6720   0.525E-02
   1 F= -.30338772E+03 E0= -.30338772E+03  d E =-.142832E-44

KTlV7Ag2AuO20, as DFT relaxed it:
P1; a 7.853, b 8.362, c 8.394, α 68.7, β 72.1, γ 77.9
K 0.226 0.793 0.073
Tl 0.312 0.561 0.598
V 0.808 0.954 0.427
V 0.682 0.722 0.249
V 0.911 0.287 0.102
V 0.623 0.482 0.864
V 0.167 0.102 0.615
V 0.323 0.217 0.165
V 0.923 0.447 0.516
Ag 0.961 0.703 0.803
Ag 0.718 0.079 0.895
Au 0.512 0.058 0.684
O 0.948 0.216 0.612
O 0.787 0.472 0.005
O 0.273 0.200 0.699
O 0.757 0.922 0.650
O 0.144 0.901 0.741
O 0.945 0.156 0.990
O 0.490 0.658 0.817
O 0.124 0.495 0.406
O 0.808 0.808 0.045
O 0.853 0.548 0.675
O 0.482 0.691 0.252
O 0.013 0.874 0.368
O 0.657 0.861 0.375
O 0.480 0.358 0.090
O 0.396 0.073 0.066
O 0.787 0.519 0.366
O 0.120 0.334 0.109
O 0.789 0.183 0.317
O 0.281 0.110 0.395
O 0.597 0.358 0.757
K has 6 O at 2.69–3.00 Å; Tl has 5 O at 2.71–3.03 Å; V has 4 or 5 O at 1.61–2.02 Å, not counting any longer bonds; Ag has 5 O at 2.23–2.55 Å; Au has 2 O at 2.00–2.02 Å.

The relaxation of KTlV7Ag2AuO20 on the coarser k-mesh, printed by the script:
step   energy/eV  volume/Å³  force/(eV/Å)  pressure/GPa  cycles
   1   -441.1137    493.192        0.3432        -1.202      13
   2   -441.1143    483.392        0.3859        -0.661      14
   3  -441.16366    481.093        0.2024         0.005      15
   4  -441.17501     486.82        0.1751        -0.046      14
   5  -441.18362    486.247        0.0962         0.017      13
   6    -441.184    485.331        0.0628         -0.11      14
   7  -441.18737    485.015        0.0879        -0.078      14
   8  -441.18761    485.608        0.0672        -0.035      14
   9   -441.1893      485.6        0.0288        -0.058      14

VASP's OSZICAR for KTlV7Ag2AuO20, on the final 3×3×3 k-mesh:
       N       E                     dE             d eps       ncg     rms          rms(c)
DAV:   1    -0.444326552335E+03   -0.44433E+03   -0.11688E+01  9424   0.491E+01    0.122E+01
DAV:   2    -0.444386786645E+03   -0.60234E-01   -0.13253E+01  9440   0.666E+01    0.166E+01
DAV:   3    -0.441203161873E+03    0.31836E+01   -0.39419E+00  9360   0.450E+01    0.318E+00
DAV:   4    -0.441194996827E+03    0.81650E-02   -0.89198E-01 10024   0.759E+00    0.255E+00
DAV:   5    -0.441197369167E+03   -0.23723E-02   -0.12163E-01  9544   0.428E+00    0.165E+00
DAV:   6    -0.441191523402E+03    0.58458E-02   -0.44220E-02  9552   0.343E+00    0.812E-01
DAV:   7    -0.441188328078E+03    0.31953E-02   -0.14601E-02  9944   0.162E+00    0.483E-01
DAV:   8    -0.441186952008E+03    0.13761E-02   -0.88708E-03 10168   0.898E-01    0.255E-01
DAV:   9    -0.441186811273E+03    0.14073E-03   -0.17930E-03 10104   0.359E-01    0.148E-01
DAV:  10    -0.441186847039E+03   -0.35766E-04   -0.56656E-04  9704   0.223E-01    0.813E-02
DAV:  11    -0.441186843209E+03    0.38299E-05   -0.14218E-04  7544   0.169E-01    0.379E-02
DAV:  12    -0.441186845174E+03   -0.19646E-05   -0.34199E-05  5048   0.797E-02
   1 F= -.44118685E+03 E0= -.44118685E+03  d E =-.834318-119

AgAu3, as DFT relaxed it:
Pm-3m; a 4.096, b 4.096, c 4.096, α 90.0, β 90.0, γ 90.0
Ag 1b 0.500 0.500 0.500
Au 3d 0.500 0.000 0.000
Ag has 12 neighbours at 2.90 Å; Au has 12 neighbours at 2.90 Å.

The relaxation of AgAu3 on the coarser k-mesh, printed by the script:
step   energy/eV  volume/Å³  force/(eV/Å)  pressure/GPa  cycles
   1  -167.15879     70.745             0        -3.004       9
   2  -167.17318     69.035             0         0.418      10
   3  -167.17316     69.239             0        -0.021      12
   4   -167.2766     69.239             0        -1.047       9
   5  -167.27827     68.722             0         0.089      11

VASP's OSZICAR for AgAu3, on the final 8×8×8 k-mesh:
       N       E                     dE             d eps       ncg     rms          rms(c)
DAV:   1    -0.167386850330E+03   -0.16739E+03   -0.17818E+00  7376   0.155E+01    0.565E+00
DAV:   2    -0.167282608266E+03    0.10424E+00   -0.45861E-01  8544   0.129E+01    0.521E+00
DAV:   3    -0.167281377935E+03    0.12303E-02   -0.44641E-02  6432   0.260E+00    0.326E+00
DAV:   4    -0.167281195970E+03    0.18196E-03   -0.68194E-03  7600   0.850E-01    0.120E-01
DAV:   5    -0.167281121965E+03    0.74005E-04   -0.65999E-04  7680   0.525E-01    0.584E-02
DAV:   6    -0.167281142162E+03   -0.20197E-04   -0.66281E-05  7968   0.996E-02    0.157E-02
DAV:   7    -0.167281150015E+03   -0.78534E-05   -0.68573E-06  5792   0.330E-02    0.333E-03
DAV:   8    -0.167281151112E+03   -0.10969E-05   -0.29598E-07  3840   0.970E-03
   1 F= -.16728115E+03 E0= -.16727827E+03  d E =-.577187E-02

TlV3O8, as DFT relaxed it:
P21/m; a 4.974, b 8.304, c 7.677, α 90.0, β 96.9, γ 90.0
Tl 2e 0.038 0.250 0.935
V 4f 0.440 0.947 0.688
V 2e 0.071 0.250 0.422
O 4f 0.885 0.402 0.262
O 4f 0.427 0.931 0.165
O 2e 0.131 0.750 0.432
O 4f 0.686 0.587 0.506
O 2e 0.414 0.250 0.239
Tl has 10 O at 2.79–3.30 Å; V has 5 O at 1.59–1.98 Å, not counting any longer bonds.

The relaxation of TlV3O8 on the coarser k-mesh, printed by the script:
step   energy/eV  volume/Å³  force/(eV/Å)  pressure/GPa  cycles
   1  -349.24377    325.617        0.8775        -3.103      11
   2  -349.27264    319.137         0.893        -2.664      14
   3   -349.3371    312.127         0.086         0.453      14
   4  -349.34483    315.298        0.0405        -0.002      16
   5  -349.34488    314.765         0.007        -0.048      13

VASP's OSZICAR for TlV3O8, on the final 5×3×3 k-mesh:
       N       E                     dE             d eps       ncg     rms          rms(c)
DAV:   1    -0.349431813986E+03   -0.34943E+03   -0.50467E+00  7608   0.230E+01    0.280E+00
DAV:   2    -0.349485974952E+03   -0.54161E-01   -0.81185E-01  7880   0.166E+01    0.355E+00
DAV:   3    -0.349345211442E+03    0.14076E+00   -0.20004E-01  7856   0.972E+00    0.107E+00
DAV:   4    -0.349348349107E+03   -0.31377E-02   -0.89565E-02  8240   0.223E+00    0.413E-01
DAV:   5    -0.349347556201E+03    0.79291E-03   -0.10700E-02  8088   0.158E+00    0.266E-01
DAV:   6    -0.349347140393E+03    0.41581E-03   -0.19489E-03  7864   0.824E-01    0.157E-01
DAV:   7    -0.349347209976E+03   -0.69583E-04   -0.86418E-04  8264   0.334E-01    0.515E-02
DAV:   8    -0.349347183735E+03    0.26241E-04   -0.12007E-04  6880   0.139E-01    0.166E-02
DAV:   9    -0.349347183495E+03    0.24010E-06   -0.57188E-05  6472   0.603E-02
   1 F= -.34934718E+03 E0= -.34934718E+03  d E =-.261782E-13

The lowest states of the two searches for KTlV4AgAuO12, in the potential:
group  atoms  Å³/atom  meV/atom
Cm        20    13.52       0.0
Cm        20    13.52       0.0
Cm        40    13.67       5.2
Cm        40    13.67       5.6
P1        40    13.67       6.5
P1        40    13.67       6.7
Cm        40    13.65       8.7
Cm        20    13.79      10.3
Cm        20    13.79      10.3
P1        40    13.51      15.2
P1        40    13.48      15.4
Cm        40    13.55      17.0

The lowest of them:
Cm; a 16.493, b 3.586, c 9.238, α 90.0, β 98.2, γ 90.0
K 2a 0.475 0.500 0.479
Tl 2a 0.058 0.000 0.904
V 2a 0.191 0.500 0.642
V 2a 0.352 0.000 0.716
V 2a 0.260 0.000 0.373
V 2a 0.110 0.500 0.280
Ag 2a 0.272 0.500 0.026
Au 2a 0.426 0.000 0.079
O 2a 0.130 0.000 0.329
O 2a 0.352 0.000 0.473
O 2a 0.172 0.500 0.814
O 2a 0.004 0.500 0.263
O 2a 0.324 0.500 0.683
O 2a 0.452 0.000 0.718
O 2a 0.225 0.000 0.617
O 2a 0.099 0.500 0.544
O 2a 0.227 0.500 0.396
O 2a 0.342 0.000 0.901
O 2a 0.131 0.500 0.112
O 2a 0.276 0.000 0.202
K has 9 O at 2.70–3.08 Å; Tl has 6 O at 2.77–2.90 Å; V has 5 O at 1.63–2.17 Å, not counting any longer bonds; Ag has 6 O at 2.37–2.56 Å; Au has 2 O at 1.98–1.99 Å.

The lowest states of the two searches for KTlV5AgAu2O15, in the potential:
group  atoms  Å³/atom  meV/atom
P1        50    15.40       0.0
P1        50    15.34       2.0
P1        50    15.86       2.1
P1        50    15.66       2.2
P1        50    15.31       2.4
P1        50    15.62       2.4
P1        50    15.33       2.9
P1        50    15.48       3.2
P1        50    15.36       3.4
P1        50    15.18       3.8
P1        50    15.32       4.0
P1        50    15.44       4.2

The lowest of them:
P1; a 8.491, b 9.740, c 10.472, α 102.7, β 102.9, γ 106.8
K 0.322 0.763 0.745
K 0.790 0.987 0.037
Tl 0.841 0.423 0.373
Tl 0.669 0.664 0.584
V 0.881 0.083 0.450
V 0.060 0.875 0.535
V 0.091 0.891 0.249
V 0.338 0.739 0.358
V 0.338 0.738 0.060
V 0.525 0.522 0.155
V 0.567 0.553 0.883
V 0.711 0.312 0.948
V 0.754 0.334 0.668
V 0.829 0.061 0.727
Ag 0.284 0.226 0.737
Ag 0.498 0.122 0.171
Au 0.095 0.446 0.140
Au 0.370 0.199 0.390
Au 0.211 0.208 0.999
Au 0.194 0.423 0.469
O 0.966 0.935 0.377
O 0.894 0.958 0.583
O 0.064 0.235 0.502
O 0.234 0.986 0.665
O 0.996 0.710 0.560
O 0.752 0.089 0.311
O 0.263 0.821 0.204
O 0.172 0.815 0.401
O 0.158 0.070 0.233
O 0.530 0.858 0.424
O 0.331 0.620 0.459
O 0.927 0.790 0.118
O 0.499 0.640 0.036
O 0.341 0.597 0.197
O 0.445 0.894 0.027
O 0.675 0.607 0.300
O 0.427 0.338 0.153
O 0.172 0.647 0.927
O 0.678 0.422 0.812
O 0.648 0.471 0.034
O 0.656 0.707 0.848
O 0.855 0.304 0.091
O 0.542 0.167 0.918
O 0.372 0.468 0.767
O 0.777 0.152 0.581
O 0.817 0.247 0.817
O 0.923 0.460 0.667
O 0.990 0.068 0.865
O 0.655 0.940 0.730
O 0.594 0.329 0.530
K has 8 O at 2.71–3.10 Å; Tl has 6 or 8 O at 2.72–3.10 Å; V has 4 or 5 O at 1.60–2.05 Å, not counting any longer bonds; Ag has 2 or 3 O at 2.18–2.48 Å; Au has 2 O at 1.97–2.04 Å.

The lowest states of the two searches for KTlV5Ag2AuO15, in the potential:
group  atoms  Å³/atom  meV/atom
P-1       50    14.90       0.0
P1        50    15.00       0.6
P1        50    15.37       1.3
P-1       50    15.23       1.6
P1        50    15.96       1.8
P1        50    15.27       2.2
P1        50    15.21       2.2
P-1       50    15.74       2.4
P1        50    15.93       2.5
P1        50    15.46       2.7
P1        50    15.19       2.8
P1        50    15.20       3.2

The lowest of them:
P-1; a 9.009, b 9.182, c 10.303, α 72.1, β 67.3, γ 87.5
K 2i 0.870 0.999 0.870
Tl 2i 0.293 0.612 0.484
V 2i 0.359 0.016 0.341
V 2i 0.758 0.227 0.113
V 2i 0.051 0.170 0.479
V 2i 0.150 0.444 0.900
V 2i 0.460 0.342 0.315
Ag 2i 0.884 0.436 0.710
Ag 2i 0.284 0.177 0.683
Au 2i 0.553 0.799 0.128
O 2i 0.389 0.937 0.202
O 2i 0.407 0.897 0.467
O 2i 0.129 0.984 0.417
O 2i 0.758 0.250 0.950
O 2i 0.016 0.237 0.621
O 2i 0.831 0.059 0.164
O 2i 0.007 0.300 0.353
O 2i 0.533 0.170 0.234
O 2i 0.278 0.192 0.407
O 2i 0.135 0.403 0.762
O 2i 0.437 0.372 0.475
O 2i 0.268 0.317 0.966
O 2i 0.382 0.483 0.229
O 2i 0.944 0.371 0.048
O 2i 0.685 0.388 0.212
K has 7 O at 2.63–3.12 Å; Tl has 5 O at 2.52–2.81 Å; V has 5 O at 1.61–2.01 Å, not counting any longer bonds; Ag has 3 or 5 O at 2.25–2.60 Å; Au has 2 O at 1.98–1.99 Å.

The lowest states of the two searches for KTlV4Ag2Au2O13, in the potential:
group  atoms  Å³/atom  meV/atom
P1        46    16.09       0.0
P1        23    16.05       0.4
P1        23    16.00       3.3
P1        46    15.92       3.7
P1        23    16.58       5.6
P1        23    15.32       5.8
P1        23    16.40       6.0
P1        23    15.97       6.1
P1        46    16.19       6.7
P1        23    16.43       7.4
P1        46    16.45       9.7
P1        46    16.88       9.7

The lowest of them:
P1; a 6.312, b 11.140, c 11.157, α 76.2, β 78.3, γ 80.3
K 0.897 0.384 0.740
K 0.396 0.387 0.260
Tl 0.186 0.741 0.819
Tl 0.700 0.717 0.325
V 0.444 0.509 0.601
V 0.368 0.366 0.905
V 0.688 0.842 0.648
V 0.783 0.075 0.758
V 0.961 0.485 0.106
V 0.856 0.359 0.420
V 0.220 0.810 0.160
V 0.293 0.059 0.237
Ag 0.326 0.190 0.605
Ag 0.231 0.050 0.919
Ag 0.818 0.186 0.079
Ag 0.724 0.052 0.390
Au 0.093 0.751 0.507
Au 0.272 0.982 0.519
Au 0.618 0.731 0.012
Au 0.795 0.952 0.037
O 0.712 0.460 0.527
O 0.434 0.487 0.766
O 0.271 0.429 0.576
O 0.703 0.704 0.739
O 0.416 0.907 0.669
O 0.017 0.125 0.762
O 0.385 0.663 0.539
O 0.601 0.284 0.933
O 0.316 0.818 0.998
O 0.640 0.187 0.669
O 0.850 0.933 0.696
O 0.211 0.280 0.872
O 0.618 0.034 0.904
O 0.231 0.435 0.038
O 0.946 0.461 0.271
O 0.784 0.408 0.081
O 0.242 0.667 0.242
O 0.948 0.873 0.182
O 0.509 0.131 0.235
O 0.909 0.640 0.041
O 0.075 0.281 0.470
O 0.790 0.836 0.488
O 0.159 0.135 0.123
O 0.376 0.897 0.221
O 0.697 0.268 0.397
O 0.109 0.055 0.377
K has 6 or 7 O at 2.66–3.08 Å; Tl has 4 or 5 O at 2.57–3.13 Å; V has 4 O at 1.62–1.83 Å; Ag has 4 or 5 O at 2.23–2.60 Å; Au has 2 O at 1.99–2.01 Å.

The lowest states of the two searches for KTlV7Ag2AuO20, in the potential:
group  atoms  Å³/atom  meV/atom
P1        32    15.41       0.0
P1        32    15.61       0.1
P1        32    15.44       0.4
P1        32    16.11       0.4
P1        64    15.60       0.8
P1        64    15.76       1.6
P1        64    14.14       3.4
P1        64    14.23       4.4
P1        64    14.16       4.7
P1        32    14.12       4.9
P1        64    14.24       5.7
P1        64    14.18       5.8

The lowest of them:
P1; a 7.856, b 8.405, c 8.449, α 69.1, β 72.2, γ 77.9
K 0.218 0.800 0.071
Tl 0.325 0.547 0.598
V 0.808 0.956 0.428
V 0.686 0.724 0.248
V 0.914 0.286 0.103
V 0.623 0.481 0.865
V 0.166 0.105 0.611
V 0.322 0.220 0.162
V 0.914 0.447 0.520
Ag 0.963 0.701 0.800
Ag 0.725 0.067 0.895
Au 0.512 0.061 0.679
O 0.946 0.216 0.616
O 0.785 0.466 0.009
O 0.275 0.205 0.691
O 0.754 0.922 0.651
O 0.146 0.905 0.736
O 0.950 0.151 0.995
O 0.488 0.655 0.820
O 0.111 0.500 0.403
O 0.830 0.796 0.053
O 0.852 0.546 0.680
O 0.490 0.706 0.232
O 0.011 0.868 0.374
O 0.657 0.868 0.371
O 0.477 0.358 0.093
O 0.395 0.078 0.061
O 0.767 0.517 0.383
O 0.121 0.340 0.102
O 0.798 0.183 0.320
O 0.275 0.112 0.393
O 0.592 0.357 0.763
K has 8 O at 2.71–3.23 Å; Tl has 5 O at 2.77–3.02 Å; V has 4 or 5 O at 1.61–2.01 Å, not counting any longer bonds; Ag has 5 or 6 O at 2.28–2.68 Å; Au has 2 O at 2.00–2.01 Å.

The lowest states of the two searches for KTlV7AgAu2O20, in the potential:
group  atoms  Å³/atom  meV/atom
P1        32    14.95       0.0
P1        32    15.54       0.9
P1        32    16.15       1.2
P1        32    14.78       2.1
P1        32    15.30       2.2
P1        64    14.70       2.3
P1        32    16.08       2.4
P1        32    15.45       2.5
P1        64    15.47       3.2
P1        32    14.95       3.2
P1        32    15.07       3.9
P1        32    14.99       3.9

The lowest of them:
P1; a 7.526, b 7.993, c 8.469, α 88.7, β 75.8, γ 75.8
K 0.442 0.732 0.305
Tl 0.876 0.063 0.344
V 0.595 0.818 0.686
V 0.949 0.565 0.421
V 0.189 0.202 0.557
V 0.519 0.252 0.738
V 0.744 0.313 0.965
V 0.810 0.930 0.958
V 0.188 0.980 0.946
Ag 0.143 0.585 0.750
Au 0.485 0.252 0.269
Au 0.248 0.477 0.060
O 0.726 0.794 0.825
O 0.660 0.317 0.590
O 0.703 0.674 0.510
O 0.340 0.087 0.387
O 0.580 0.021 0.623
O 0.306 0.322 0.654
O 0.104 0.064 0.674
O 0.222 0.907 0.119
O 0.924 0.113 0.017
O 0.699 0.893 0.140
O 0.996 0.554 0.217
O 0.879 0.423 0.858
O 0.697 0.126 0.856
O 0.500 0.416 0.894
O 0.648 0.406 0.158
O 0.373 0.806 0.782
O 0.312 0.128 0.904
O 0.035 0.808 0.916
O 0.088 0.668 0.478
O 0.007 0.350 0.487
K has 6 O at 2.68–2.88 Å; Tl has 6 O at 2.74–3.08 Å; V has 4 or 5 O at 1.59–2.06 Å, not counting any longer bonds; Ag has 3 O at 2.16–2.48 Å; Au has 2 O at 1.99–2.02 Å.
